# A search under pressure: Os5Pd3

DFT here is VASP in r²SCAN+rVV10.

S1 at 5 GPa, as DFT relaxed it:
R3m; a 2.723, b 2.723, c 104.767, α 90.0, β 90.0, γ 120.0
Pd 3a 0.000 0.000 0.239
Pd 3a 0.333 0.667 0.196
Pd 3a 0.667 0.333 0.218
Pd 3a 0.333 0.667 0.261
Pd 3a 0.667 0.333 0.282
Pd 3a 0.333 0.667 0.304
Os 3a 0.333 0.667 0.073
Os 3a 0.667 0.333 0.012
Os 3a 0.333 0.667 0.032
Os 3a 0.667 0.333 0.053
Os 3a 0.333 0.667 0.155
Os 3a 0.667 0.333 0.094
Os 3a 0.333 0.667 0.114
Os 3a 0.667 0.333 0.135
Os 3a 0.667 0.333 0.175
Os 3a 0.000 0.000 0.325
Pd has 12 neighbours at 2.70–2.75 Å; Os has 12 neighbours at 2.61–2.72 Å.

VASP's OSZICAR for S1 at 5 GPa, and the stress from its OUTCAR, to which the script adds a correction for the finite basis (the Pulay stress):
       N       E                     dE             d eps       ncg     rms          rms(c)
DAV:   1    -0.186312124707E+04   -0.18631E+04   -0.38604E+03 29658   0.316E+02    0.413E+02
DAV:   2    -0.144509588917E+04    0.41803E+03   -0.19983E+04 29712   0.218E+02    0.363E+02
DAV:   3    -0.658276248383E+03    0.78682E+03   -0.77948E+03 24828   0.488E+02    0.130E+02
DAV:   4    -0.698455784833E+03   -0.40180E+02   -0.16709E+03 26940   0.188E+02    0.136E+02
DAV:   5    -0.683728659663E+03    0.14727E+02   -0.41080E+02 27548   0.108E+02    0.111E+02
DAV:   6    -0.674162351373E+03    0.95663E+01   -0.89343E+01 28452   0.575E+01    0.103E+02
DAV:   7    -0.674132007985E+03    0.30343E-01   -0.33101E+01 26268   0.288E+01    0.899E+01
DAV:   8    -0.673213818213E+03    0.91819E+00   -0.42244E+00 25897   0.897E+00    0.886E+01
DAV:   9    -0.672910069733E+03    0.30375E+00   -0.48868E-01 29780   0.255E+00    0.868E+01
DAV:  10    -0.672101776044E+03    0.80829E+00   -0.50195E+00 27140   0.143E+01    0.631E+01
DAV:  11    -0.671323739849E+03    0.77804E+00   -0.38942E+01 28100   0.386E+01    0.463E+01
DAV:  12    -0.665883785911E+03    0.54400E+01   -0.15659E+01 26249   0.187E+01    0.551E+01
DAV:  13    -0.669760571420E+03   -0.38768E+01   -0.11595E+01 26564   0.196E+01    0.600E+01
DAV:  14    -0.670485604805E+03   -0.72503E+00   -0.13635E+00 25987   0.503E+00    0.614E+01
DAV:  15    -0.671152202200E+03   -0.66660E+00   -0.27014E+00 27028   0.876E+00    0.588E+01
DAV:  16    -0.667125971268E+03    0.40262E+01   -0.70873E+00 26833   0.147E+01    0.451E+01
DAV:  17    -0.665764447585E+03    0.13615E+01   -0.76839E+00 26556   0.150E+01    0.271E+01
DAV:  18    -0.665252229763E+03    0.51222E+00   -0.28752E+00 25089   0.966E+00    0.177E+01
DAV:  19    -0.665376217439E+03   -0.12399E+00   -0.23948E+00 28644   0.952E+00    0.152E+01
DAV:  20    -0.665050133816E+03    0.32608E+00   -0.39696E-01 25212   0.345E+00    0.135E+01
DAV:  21    -0.664783614000E+03    0.26652E+00   -0.32787E-01 26876   0.332E+00    0.996E+00
DAV:  22    -0.664707261253E+03    0.76353E-01   -0.34474E-01 28612   0.375E+00    0.740E+00
DAV:  23    -0.664524275154E+03    0.18299E+00   -0.35770E-01 24652   0.462E+00    0.473E+00
DAV:  24    -0.664508323298E+03    0.15952E-01   -0.12820E-01 27748   0.191E+00    0.459E+00
DAV:  25    -0.664448933567E+03    0.59390E-01   -0.48604E-02 26348   0.131E+00    0.357E+00
DAV:  26    -0.664420370933E+03    0.28563E-01   -0.10443E-01 28636   0.200E+00    0.361E+00
DAV:  27    -0.664395572596E+03    0.24798E-01   -0.33796E-02 27372   0.102E+00    0.367E+00
DAV:  28    -0.664369172416E+03    0.26400E-01   -0.50539E-02 27596   0.127E+00    0.210E+00
DAV:  29    -0.664346444635E+03    0.22728E-01   -0.58940E-02 28348   0.144E+00    0.166E+00
DAV:  30    -0.664345480787E+03    0.96385E-03   -0.73701E-03 25628   0.505E-01    0.167E+00
DAV:  31    -0.664345027665E+03    0.45312E-03   -0.76237E-04 26324   0.178E-01    0.158E+00
DAV:  32    -0.664343602888E+03    0.14248E-02   -0.53091E-04 29868   0.113E-01    0.152E+00
DAV:  33    -0.664338401699E+03    0.52012E-02   -0.14545E-02 28564   0.754E-01    0.767E-01
DAV:  34    -0.664338469944E+03   -0.68245E-04   -0.29646E-03 25700   0.279E-01    0.710E-01
DAV:  35    -0.664338398199E+03    0.71745E-04   -0.56569E-04 26020   0.127E-01    0.660E-01
DAV:  36    -0.664338258315E+03    0.13988E-03   -0.92216E-04 27756   0.213E-01    0.737E-01
DAV:  37    -0.664337150174E+03    0.11081E-02   -0.23924E-03 29420   0.250E-01    0.234E-01
DAV:  38    -0.664337242797E+03   -0.92623E-04   -0.63301E-04 27876   0.188E-01    0.174E-01
DAV:  39    -0.664337208551E+03    0.34246E-04   -0.26123E-04 27204   0.108E-01    0.158E-01
DAV:  40    -0.664337207938E+03    0.61297E-06   -0.90238E-05 22900   0.691E-02    0.110E-01
DAV:  41    -0.664337178038E+03    0.29900E-04   -0.25394E-04 22012   0.107E-01    0.912E-02
DAV:  42    -0.664337174584E+03    0.34541E-05   -0.21319E-05 14844   0.341E-02
   1 F= -.66433717E+03 E0= -.66429028E+03  d E =-.937918E-01
  in kB      38.15695    38.15695    38.86122    -0.00000    -0.00000     0.00000
  external pressure =       38.39 kB  Pullay stress =        0.00 kB

S2 at 5 GPa, as DFT relaxed it:
R3m; a 2.722, b 2.722, c 104.888, α 90.0, β 90.0, γ 120.0
Pd 3a 0.333 0.667 0.085
Pd 3a 0.667 0.333 0.128
Pd 3a 0.000 0.000 0.106
Pd 3a 0.667 0.333 0.064
Pd 3a 0.000 0.000 0.042
Pd 3a 0.667 0.333 0.021
Os 3a 0.000 0.000 0.251
Os 3a 0.333 0.667 0.313
Os 3a 0.000 0.000 0.292
Os 3a 0.333 0.667 0.272
Os 3a 0.000 0.000 0.169
Os 3a 0.333 0.667 0.231
Os 3a 0.000 0.000 0.210
Os 3a 0.333 0.667 0.190
Os 3a 0.333 0.667 0.149
Os 3a 0.000 0.000 0.333
Pd has 12 neighbours at 2.70–2.76 Å; Os has 12 neighbours at 2.62–2.74 Å.

VASP's OSZICAR for S2 at 5 GPa, and the stress from its OUTCAR, to which the script adds a correction for the finite basis (the Pulay stress):
DAV:  11    -0.691926113375E+03    0.63503E+01   -0.48465E+01 25372   0.247E+01    0.169E+02
DAV:  12    -0.697158111046E+03   -0.52320E+01   -0.67276E+01 26324   0.418E+01    0.165E+02
DAV:  13    -0.705432268848E+03   -0.82742E+01   -0.33948E+01 25668   0.301E+01    0.173E+02
DAV:  14    -0.703807653352E+03    0.16246E+01   -0.35268E+00 26076   0.106E+01    0.170E+02
DAV:  15    -0.705431804955E+03   -0.16242E+01   -0.88564E-01 29684   0.384E+00    0.172E+02
DAV:  16    -0.704454831109E+03    0.97697E+00   -0.53935E-01 28940   0.415E+00    0.170E+02
DAV:  17    -0.703943744850E+03    0.51109E+00   -0.80114E+00 27300   0.164E+01    0.163E+02
DAV:  18    -0.691147589834E+03    0.12796E+02   -0.10420E+01 27478   0.193E+01    0.138E+02
DAV:  19    -0.688869523993E+03    0.22781E+01   -0.28021E+00 28460   0.101E+01    0.133E+02
DAV:  20    -0.688936998056E+03   -0.67474E-01   -0.34353E-01 25956   0.305E+00    0.132E+02
DAV:  21    -0.688844564087E+03    0.92434E-01   -0.49410E-02 29988   0.845E-01    0.132E+02
DAV:  22    -0.689116395993E+03   -0.27183E+00   -0.42339E-02 26500   0.913E-01    0.132E+02
DAV:  23    -0.686215903798E+03    0.29005E+01   -0.58731E-01 26468   0.374E+00    0.125E+02
DAV:  24    -0.684714737947E+03    0.15012E+01   -0.83953E-01 25340   0.372E+00    0.117E+02
DAV:  25    -0.682369436011E+03    0.23453E+01   -0.87810E-01 26268   0.431E+00    0.111E+02
DAV:  26    -0.682507592934E+03   -0.13816E+00   -0.12175E-01 26188   0.177E+00    0.111E+02
DAV:  27    -0.682189494170E+03    0.31810E+00   -0.30137E-02 26196   0.101E+00    0.111E+02
DAV:  28    -0.680070369559E+03    0.21191E+01   -0.55575E-01 24140   0.410E+00    0.105E+02
DAV:  29    -0.679715895811E+03    0.35447E+00   -0.83363E-02 29444   0.145E+00    0.103E+02
DAV:  30    -0.679280905700E+03    0.43499E+00   -0.66063E-02 25604   0.957E-01    0.101E+02
DAV:  31    -0.678291886039E+03    0.98902E+00   -0.10223E-01 26437   0.184E+00    0.981E+01
DAV:  32    -0.676587898672E+03    0.17040E+01   -0.28787E-01 25308   0.261E+00    0.924E+01
DAV:  33    -0.676154574232E+03    0.43332E+00   -0.64076E-02 29235   0.135E+00    0.904E+01
DAV:  34    -0.675247264946E+03    0.90731E+00   -0.97659E-02 25129   0.168E+00    0.874E+01
DAV:  35    -0.671556423585E+03    0.36908E+01   -0.17441E+00 26148   0.702E+00    0.717E+01
DAV:  36    -0.671391414300E+03    0.16501E+00   -0.10585E-01 27932   0.182E+00    0.708E+01
DAV:  37    -0.670897423345E+03    0.49399E+00   -0.56091E-02 25676   0.111E+00    0.679E+01
DAV:  38    -0.669246889937E+03    0.16505E+01   -0.54677E-01 25076   0.392E+00    0.588E+01
DAV:  39    -0.668414254937E+03    0.83264E+00   -0.25070E-01 26812   0.235E+00    0.533E+01
DAV:  40    -0.667976836407E+03    0.43742E+00   -0.83140E-02 26068   0.152E+00    0.503E+01
DAV:  41    -0.665720241064E+03    0.22566E+01   -0.23334E+00 24304   0.794E+00    0.318E+01
DAV:  42    -0.665790210497E+03   -0.69969E-01   -0.10531E-01 28156   0.208E+00    0.320E+01
DAV:  43    -0.665781539032E+03    0.86715E-02   -0.88702E-03 30353   0.352E-01    0.318E+01
DAV:  44    -0.664984959026E+03    0.79658E+00   -0.71112E-01 25820   0.491E+00    0.221E+01
DAV:  45    -0.664839993487E+03    0.14497E+00   -0.16467E-01 30100   0.224E+00    0.192E+01
DAV:  46    -0.664526098379E+03    0.31390E+00   -0.36183E-01 23548   0.294E+00    0.123E+01
DAV:  47    -0.664409170414E+03    0.11693E+00   -0.19022E-01 27081   0.209E+00    0.767E+00
DAV:  48    -0.664391024919E+03    0.18145E-01   -0.22129E-02 26496   0.882E-01    0.659E+00
DAV:  49    -0.664385497826E+03    0.55271E-02   -0.29530E-03 27765   0.266E-01    0.620E+00
DAV:  50    -0.664360126164E+03    0.25372E-01   -0.24406E-02 23497   0.824E-01    0.461E+00
DAV:  51    -0.664331715475E+03    0.28411E-01   -0.53504E-02 25030   0.116E+00    0.266E+00
DAV:  52    -0.664320937132E+03    0.10778E-01   -0.44967E-02 29379   0.106E+00    0.231E+00
DAV:  53    -0.664320637799E+03    0.29933E-03   -0.37225E-03 25235   0.350E-01    0.219E+00
DAV:  54    -0.664320831349E+03   -0.19355E-03   -0.81630E-04 27977   0.152E-01    0.219E+00
DAV:  55    -0.664318126291E+03    0.27051E-02   -0.47938E-03 24952   0.463E-01    0.203E+00
DAV:  56    -0.664313326059E+03    0.48002E-02   -0.12076E-02 27638   0.769E-01    0.166E+00
DAV:  57    -0.664313574679E+03   -0.24862E-03   -0.35964E-03 27089   0.318E-01    0.147E+00
DAV:  58    -0.664313600967E+03   -0.26288E-04   -0.16740E-03 28628   0.239E-01    0.135E+00
DAV:  59    -0.664313715047E+03   -0.11408E-03   -0.34435E-04 24521   0.112E-01    0.126E+00
DAV:  60    -0.664313231335E+03    0.48371E-03   -0.44497E-04 25980   0.146E-01    0.105E+00
DAV:  61    -0.664312949721E+03    0.28161E-03   -0.38116E-04 27894   0.149E-01    0.803E-01
DAV:  62    -0.664312869420E+03    0.80301E-04   -0.78180E-04 28324   0.177E-01    0.607E-01
DAV:  63    -0.664312716399E+03    0.15302E-03   -0.45548E-04 27076   0.131E-01    0.517E-01
DAV:  64    -0.664312639004E+03    0.77394E-04   -0.20180E-04 23476   0.112E-01    0.367E-01
DAV:  65    -0.664312577580E+03    0.61424E-04   -0.30558E-04 25172   0.126E-01    0.195E-01
DAV:  66    -0.664312587756E+03   -0.10176E-04   -0.99643E-05 23324   0.687E-02    0.240E-01
DAV:  67    -0.664312553461E+03    0.34295E-04   -0.62219E-05 20780   0.679E-02    0.164E-01
DAV:  68    -0.664312545962E+03    0.74996E-05   -0.46856E-05 20308   0.452E-02    0.162E-01
DAV:  69    -0.664312546726E+03   -0.76479E-06   -0.94727E-06 10452   0.218E-02
   1 F= -.66431255E+03 E0= -.66426504E+03  d E =-.950212E-01
  in kB      37.78418    37.78418    37.79147     0.00000    -0.00000     0.00000
  external pressure =       37.79 kB  Pullay stress =        0.00 kB

S3 at 5 GPa, as DFT relaxed it:
R-3m; a 2.723, b 2.723, c 104.799, α 90.0, β 90.0, γ 120.0
Pd 6c 0.000 0.000 0.323
Pd 6c 0.000 0.000 0.279
Pd 6c 0.667 0.333 0.301
Os 6c 0.000 0.000 0.156
Os 6c 0.667 0.333 0.095
Os 6c 0.000 0.000 0.115
Os 6c 0.667 0.333 0.136
Os 6c 0.667 0.333 0.258
Pd has 12 neighbours at 2.71–2.76 Å; Os has 12 neighbours at 2.61–2.72 Å.

VASP's OSZICAR for S3 at 5 GPa, and the stress from its OUTCAR, to which the script adds a correction for the finite basis (the Pulay stress):
       N       E                     dE             d eps       ncg     rms          rms(c)
DAV:   1    -0.191708145316E+04   -0.19171E+04   -0.51976E+03 29965   0.312E+02    0.437E+02
DAV:   2    -0.151556091817E+04    0.40152E+03   -0.22738E+04 30180   0.250E+02    0.400E+02
DAV:   3    -0.635283002407E+03    0.88028E+03   -0.95106E+03 24815   0.490E+02    0.926E+01
DAV:   4    -0.704919621146E+03   -0.69637E+02   -0.16399E+03 26530   0.182E+02    0.139E+02
DAV:   5    -0.677618893019E+03    0.27301E+02   -0.37521E+02 26920   0.854E+01    0.119E+02
DAV:   6    -0.678731997585E+03   -0.11131E+01   -0.87996E+01 27000   0.591E+01    0.105E+02
DAV:   7    -0.670337108241E+03    0.83949E+01   -0.16816E+01 26370   0.256E+01    0.920E+01
DAV:   8    -0.670144471548E+03    0.19264E+00   -0.23698E+01 28680   0.274E+01    0.687E+01
DAV:   9    -0.669207545091E+03    0.93693E+00   -0.37675E+00 25190   0.651E+00    0.679E+01
DAV:  10    -0.669184723406E+03    0.22822E-01   -0.10644E+00 29620   0.398E+00    0.698E+01
DAV:  11    -0.682903539852E+03   -0.13719E+02   -0.37750E+01 28200   0.355E+01    0.664E+01
DAV:  12    -0.694546916332E+03   -0.11643E+02   -0.17984E+01 27600   0.170E+01    0.616E+01
DAV:  13    -0.693377287015E+03    0.11696E+01   -0.13203E+00 25775   0.442E+00    0.592E+01
DAV:  14    -0.693033355657E+03    0.34393E+00   -0.30122E-01 27250   0.345E+00    0.583E+01
DAV:  15    -0.677228315139E+03    0.15805E+02   -0.21908E+01 25410   0.192E+01    0.408E+01
DAV:  16    -0.668815699122E+03    0.84126E+01   -0.41187E+01 26110   0.238E+01    0.802E+01
DAV:  17    -0.667219078102E+03    0.15966E+01   -0.40153E+00 24640   0.109E+01    0.699E+01
DAV:  18    -0.666754785564E+03    0.46429E+00   -0.43580E+00 24390   0.120E+01    0.604E+01
DAV:  19    -0.664687225296E+03    0.20676E+01   -0.53786E+00 24825   0.122E+01    0.329E+01
DAV:  20    -0.664669908054E+03    0.17317E-01   -0.85287E-01 25350   0.517E+00    0.249E+01
DAV:  21    -0.664386709095E+03    0.28320E+00   -0.10383E+00 28110   0.491E+00    0.111E+01
DAV:  22    -0.664433824761E+03   -0.47116E-01   -0.27503E-01 25640   0.242E+00    0.104E+01
DAV:  23    -0.664375587890E+03    0.58237E-01   -0.25180E-01 24925   0.309E+00    0.948E+00
DAV:  24    -0.664326705938E+03    0.48882E-01   -0.13668E-01 27390   0.262E+00    0.895E+00
DAV:  25    -0.664313064213E+03    0.13642E-01   -0.89344E-02 24860   0.141E+00    0.399E+00
DAV:  26    -0.664294978230E+03    0.18086E-01   -0.38958E-02 25710   0.145E+00    0.211E+00
DAV:  27    -0.664297330999E+03   -0.23528E-02   -0.26750E-03 26775   0.248E-01    0.210E+00
DAV:  28    -0.664302485064E+03   -0.51541E-02   -0.19323E-03 24050   0.250E-01    0.259E+00
DAV:  29    -0.664309080023E+03   -0.65950E-02   -0.94421E-03 27820   0.546E-01    0.202E+00
DAV:  30    -0.664307946029E+03    0.11340E-02   -0.21752E-03 25655   0.255E-01    0.187E+00
DAV:  31    -0.664302834338E+03    0.51117E-02   -0.13404E-03 24145   0.155E-01    0.185E+00
DAV:  32    -0.664288798808E+03    0.14036E-01   -0.46663E-02 23445   0.874E-01    0.243E+00
DAV:  33    -0.664293741069E+03   -0.49423E-02   -0.92308E-03 25505   0.592E-01    0.293E+00
DAV:  34    -0.664293669135E+03    0.71933E-04   -0.52614E-04 29560   0.102E-01    0.297E+00
DAV:  35    -0.664294317101E+03   -0.64797E-03   -0.18512E-04 24760   0.726E-02    0.305E+00
DAV:  36    -0.664295815200E+03   -0.14981E-02   -0.92618E-04 24985   0.132E-01    0.301E+00
DAV:  37    -0.664290662068E+03    0.51531E-02   -0.14186E-01 23330   0.213E+00    0.132E+00
DAV:  38    -0.664290893336E+03   -0.23127E-03   -0.11481E-02 29730   0.606E-01    0.158E+00
DAV:  39    -0.664289949227E+03    0.94411E-03   -0.75878E-04 25820   0.172E-01    0.150E+00
DAV:  40    -0.664295534701E+03   -0.55855E-02   -0.48669E-03 23400   0.334E-01    0.206E+00
DAV:  41    -0.664291572023E+03    0.39627E-02   -0.41962E-03 27180   0.342E-01    0.222E+00
DAV:  42    -0.664287677629E+03    0.38944E-02   -0.25482E-03 23610   0.214E-01    0.194E+00
DAV:  43    -0.664280612028E+03    0.70656E-02   -0.17192E-02 24120   0.776E-01    0.963E-01
DAV:  44    -0.664280125585E+03    0.48644E-03   -0.16484E-03 29530   0.226E-01    0.771E-01
DAV:  45    -0.664279501481E+03    0.62410E-03   -0.75873E-04 26810   0.152E-01    0.582E-01
DAV:  46    -0.664278386893E+03    0.11146E-02   -0.22973E-03 24580   0.207E-01    0.516E-01
DAV:  47    -0.664278341472E+03    0.45420E-04   -0.10456E-03 25980   0.126E-01    0.291E-01
DAV:  48    -0.664278449317E+03   -0.10784E-03   -0.40835E-04 24320   0.112E-01    0.359E-01
DAV:  49    -0.664278401561E+03    0.47756E-04   -0.76145E-05 23310   0.484E-02    0.306E-01
DAV:  50    -0.664278339711E+03    0.61851E-04   -0.84739E-05 24290   0.628E-02    0.229E-01
DAV:  51    -0.664278312700E+03    0.27011E-04   -0.44355E-05 21630   0.409E-02    0.165E-01
DAV:  52    -0.664278306177E+03    0.65228E-05   -0.74874E-06 10350   0.246E-02    0.131E-01
DAV:  53    -0.664278292236E+03    0.13941E-04   -0.36813E-05 20630   0.298E-02    0.858E-02
DAV:  54    -0.664278286993E+03    0.52430E-05   -0.63579E-06 10465   0.214E-02    0.548E-02
DAV:  55    -0.664278283007E+03    0.39859E-05   -0.26270E-05 16450   0.242E-02
   1 F= -.66427828E+03 E0= -.66423093E+03  d E =-.947026E-01
  in kB      38.68848    38.68848    39.28559     0.00000     0.00000     0.00000
  external pressure =       38.89 kB  Pullay stress =        0.00 kB

Pd at 5 GPa, as DFT relaxed it:
Fm-3m; a 3.860, b 3.860, c 3.860, α 90.0, β 90.0, γ 90.0
Pd 4b 0.500 0.000 0.000
Pd has 12 neighbours at 2.73 Å.

VASP's OSZICAR for Pd at 5 GPa, and the stress from its OUTCAR, to which the script adds a correction for the finite basis (the Pulay stress):
       N       E                     dE             d eps       ncg     rms          rms(c)
DAV:   1    -0.210719834012E+02   -0.21072E+02   -0.17821E-01  9328   0.616E+00    0.216E+00
DAV:   2    -0.210600836697E+02    0.11900E-01   -0.21411E-02  9424   0.268E+00    0.628E-01
DAV:   3    -0.210603388278E+02   -0.25516E-03   -0.92688E-04  7928   0.340E-01    0.454E-01
DAV:   4    -0.210600839981E+02    0.25483E-03   -0.35802E-04  7504   0.221E-01    0.365E-02
DAV:   5    -0.210600980551E+02   -0.14057E-04   -0.99717E-06  9224   0.332E-02    0.470E-02
DAV:   6    -0.210601010077E+02   -0.29525E-05   -0.37699E-06  8040   0.174E-02    0.188E-02
DAV:   7    -0.210601007359E+02    0.27181E-06   -0.36910E-08  5400   0.414E-03
   1 F= -.21060101E+02 E0= -.21055409E+02  d E =-.938400E-02
  in kB      36.53103    36.53103    36.53103    -0.00000    -0.00000     0.00000
  external pressure =       36.53 kB  Pullay stress =        0.00 kB

Os at 5 GPa, as DFT relaxed it:
P63/mmc; a 2.719, b 2.719, c 4.303, α 90.0, β 90.0, γ 120.0
Os 2d 0.333 0.667 0.750
Os has 12 neighbours at 2.66–2.72 Å.

VASP's OSZICAR for Os at 5 GPa, and the stress from its OUTCAR, to which the script adds a correction for the finite basis (the Pulay stress):
       N       E                     dE             d eps       ncg     rms          rms(c)
DAV:   1    -0.107663724489E+03   -0.10766E+03   -0.34152E-01  8104   0.424E+00    0.149E+01
DAV:   2    -0.107662950166E+03    0.77432E-03   -0.17305E-02  9360   0.718E-01    0.103E+01
DAV:   3    -0.107663276824E+03   -0.32666E-03   -0.25646E-03  8160   0.378E-01    0.213E+00
DAV:   4    -0.107663105189E+03    0.17164E-03   -0.45215E-04  8480   0.182E-01    0.386E-01
DAV:   5    -0.107663087380E+03    0.17809E-04   -0.29608E-05  9024   0.349E-02    0.803E-02
DAV:   6    -0.107663085879E+03    0.15013E-05   -0.11359E-07  5784   0.288E-03    0.525E-02
DAV:   7    -0.107663082104E+03    0.37744E-05   -0.28432E-07  4792   0.450E-03    0.169E-02
DAV:   8    -0.107663080803E+03    0.13017E-05   -0.25285E-08  4408   0.110E-03    0.468E-03
DAV:   9    -0.107663080959E+03   -0.15575E-06   -0.12516E-09  4328   0.302E-04
   1 F= -.10766308E+03 E0= -.10765888E+03  d E =-.839413E-02
  in kB      51.05342    51.05342    28.57791     0.00000     0.00000     0.00000
  external pressure =       43.56 kB  Pullay stress =        0.00 kB
